# Thermal conductivity of the lattice: CeV3SbF20, polymorph S17

The nominal charges in CeV3SbF20 are Ce +3, V +4, Sb +5 and F -1.

Thermal conductivity of the lattice of polymorph S17, from three-phonon and isotope scattering in the learned potential (phono3py, relaxation times, with the terms between branches)
| T (K) | Mean over directions (W/(m K)) | Share from coherence between branches |
| --- | --- | --- |
| 100 | 0.436 | 79% |
| 200 | 0.648 | 90% |
| 300 | 0.809 | 93% |
| 600 | 1.13 | 97% |
| 900 | 1.34 | 98% |

At 300 K, in W/(m K)
| Mean | Error bar | Along a | Along b | Along c | Mean with 30 nm grains |
| --- | --- | --- | --- | --- | --- |
| 0.8 | ±0.5 | 0.710 | 0.859 | 0.801 | 0.809 |

Sources of the error bar of S17, added in quadrature
| Source | Arithmetic | Change (W/(m K)) |
| --- | --- | --- |
| Mesh, carried on to an endless one | (0.809 − 0.659)/(∛(84/40) − 1) | 0.535 |
| Range of the constants | 0.672 − 0.659 | 0.013 |

Diffusivity κ/C and effusivity √(κC) of S17, from the mean conductivity and the harmonic heat capacity
| T (K) | κ (W/(m K)) | C (MJ/(m³ K)) | Diffusivity (mm²/s) | Effusivity (W √s/(m² K)) |
| --- | --- | --- | --- | --- |
| 100 | 0.436 | 1.19 | 0.366 | 720 |
| 300 | 0.809 | 2.35 | 0.345 | 1380 |
| 600 | 1.13 | 2.74 | 0.412 | 1760 |

The modes of S17 at 300 K, with medians weighted by the heat carried as particles
| Median frequency (THz) | Speed (km/s) | Lifetime (ps) | Mean free path (nm) |
| --- | --- | --- | --- |
| 5.9 | 0.78 | 0.34 | 0.26 |

Anharmonicity of S17
| T (K) | Width ÷ frequency, capped at 100%, mean by heat capacity | Heat capacity in overdamped modes | Anharmonic share of the rms force |
| --- | --- | --- | --- |
| 100 | 9.1% | 2.4% | 22% |
| 300 | 13.6% | 3.1% | 37% |
| 600 | 21.3% | 4.8% | 56% |

Limits and warnings
The bar is the mean's alone, and covers the mesh and the range of the third-order constants, but those constants weren't tested against DFT for S17. It doesn't cover the harmonic supercell's size, four-phonon scattering, the shift of frequencies with temperature or defects, which may matter more.
A screw axis or glide plane pairs bands on the zone's faces. Where the mesh has points there, their heat can be counted as coherence, so that share may be too high and the particle part too low. The total is hardly affected, but the figures for grains and free paths rest on the particle part.
The formula for the coherence counts beating within one layer, chain or molecular unit as flow, even where no force joins that unit to the next. So it can overstate the conductivity across weak bonds, and with it the mean, which the bar doesn't cover.
In S17 a coarser mesh changes the value at 300 K by −19%, so it isn't converged to better than that.
In S17 the modes' widths at 300 K average 14% of their frequencies, counting none as over 100%, and modes wider than their frequency hold 3.1% of the heat capacity. The theory takes the widths to be small, so the value is far rougher than its bar.
With the force constants interpolated between the supercell's own wave vectors, S17 has imaginary modes down to 0.49i THz, which are left out of any sum that meets them. At q = (1/2, −1/2, 1/2) in the conventional cell's reciprocal axes, interpolation gives 0.49i THz, and a supercell that holds that wave vector gives 0.39i THz. So the structure may distort when cold, and values that hang on the lowest modes are unsure.
The terms between branches here have Lorentzian lines, which overstate the pairs of modes that lie far apart in frequency. So the values, and their rise on heating, are probably too high, which the bar doesn't cover.
The potential has no spins, so magnetic order, its heat capacity and its coupling to the lattice are left out.
In S17 56% of the rms force at 600 K isn't harmonic, so its values at that temperature and above are rough.
For F in S17 41% of the rms force isn't harmonic at 300 K, so that element's motion is rough from there.
No separate long-range electric term is added to the phonons, so the splitting of longitudinal from transverse optical modes is missing at Γ and rough near it.
The values are for a perfect crystal, and assume that the phase survives at each temperature.

Wall time and hardware
The test of anharmonicity, the third-order constants and phono3py's three runs, in the learned potential, for S17 (50 atoms in the cell): 959 s on one H100 and 20 CPU cores, both shared with up to five other calculations.

These values are the first run's, whose Lorentzian lines overstate the terms between branches. Those of the later run, with no
  mesh and with damped oscillators, replace them.